# Excerpts of the magnetic runs: K8MnZn2Co2Cu2PtF24 (part 2 of 4)

These runs are our DFT code's, and start from VASP's structure. Unless another functional is named they are based on r²SCAN, with a Hubbard U where the polymorph has one.

The nominal charges in K8MnZn2Co2Cu2PtF24 are K +1, Mn +2, Zn +2, Co +2, Cu +2, Pt +2 and F -1.


Our DFT code, high-frequency dielectric tensor by linear response in HSE06, polymorph S400, and the hybrid's share of exact exchange
  2.287   -0.002   -0.001
 -0.002    2.282    0.003
 -0.001    0.003    2.284
3 / trace = 3 / 6.853 = 0.438

On the structure relaxed in r2SCAN+EpsX+D4, polymorph S400 (80 atoms, P1, 13.401 Å³ an atom). The gaps are between the points of a coarse k-mesh, and so are upper limits
method and order                E (eV)         gap (eV)  net moment (μB)  moments (μB)
r2SCAN+EpsX+D4, lowest order    -156776.90234  7.813     0.0              Mn +4.27,-4.27 Co -2.69,+2.67,+2.69,-2.67 Cu +0.88,+0.88,-0.88,-0.88 Pt -1.39,+1.39
r2SCAN+EpsX+D4, parallel spins  -156776.4998   7.135     30.0             Mn +4.28,+4.28 Co +2.69,+2.69,+2.69,+2.69 Cu +0.89,+0.89,+0.89,+0.89 Pt +1.41,+1.41
HSE06+D4, lowest order          -156594.74708  2.971     0.0              Mn +4.19,-4.19 Co -2.62,+2.59,+2.62,-2.59 Cu +0.80,+0.80,-0.80,-0.80 Pt -1.29,+1.29

The lowest order's own cell after that relaxation, and its moments over 0.3 μB, polymorph S400
a =   0.0021  -8.2256  -0.0005  (Å; length 8.226)
b =  -4.0155   4.1133  -8.0823  (Å; length 9.918)
c =  12.1093   4.1090  -8.0824  (Å; length 15.128)
element  fractional position   moment (μB)
Mn       0.6250 0.5704 0.6801  +4.27
Co       0.6243 0.3183 0.9319  -2.69
Co       0.8742 0.6945 0.0541  +2.67
Cu       0.3761 0.4426 0.3106  +0.88
Cu       0.1209 0.3141 0.9284  +0.88
Pt       0.3731 0.6891 0.0574  -1.39
Mn       0.1250 0.0704 0.1801  -4.27
Co       0.1243 0.8183 0.4319  +2.69
Co       0.3742 0.1945 0.5541  -2.67
Cu       0.8761 0.9426 0.8106  -0.88
Cu       0.6209 0.8141 0.4284  -0.88
Pt       0.8731 0.1891 0.5574  +1.39

Starting structure, polymorph S147, as r²SCAN+rVV10 relaxed it
atoms  volume (Å³ an atom)
40     13.703

Our DFT code, linear response in r²SCAN+U, polymorph S147, in a first state, with U in = Co 4.0 eV, Cu 4.0 eV, Mn 4.0 eV, Pt 4.0 eV, cell repeated 2×1×1
Crystal: 80 atoms, lattice volume = 1096.202 Å³
Mn (atom 32 and its equivalents): n₀ = 5.1842, χ₀ = -0.0320 eV⁻¹, χ = -0.0306 eV⁻¹, U = 1.429 eV
Co (atom 33 and its equivalents): n₀ = 7.1830, χ₀ = -0.0394 eV⁻¹, χ = -0.0347 eV⁻¹, U = 3.440 eV
Co (atom 34 and its equivalents): n₀ = 7.1888, χ₀ = -0.0427 eV⁻¹, χ = -0.0368 eV⁻¹, U = 3.760 eV
Cu (atom 35 and its equivalents): n₀ = 9.1421, χ₀ = -0.0525 eV⁻¹, χ = -0.0493 eV⁻¹, U = 1.213 eV
Cu (atom 36 and its equivalents): n₀ = 9.1514, χ₀ = -0.0552 eV⁻¹, χ = -0.0513 eV⁻¹, U = 1.393 eV
Pt (atom 39 and its equivalents): n₀ = 8.4447, χ₀ = -0.1121 eV⁻¹, χ = -0.0860 eV⁻¹, U = 2.705 eV

Mean energy of the shell's filled levels (eV), polymorph S147, and the U at which r²SCAN+U meets HSE06: U in + (HSE06 − at U in) / (at U in + 1 − at U in)
element  measured from                      HSE06  at U in  at U in + 1  U (eV)
Cu       the mean of the filled F p levels  0.239  -0.878   -1.474       2.13
Mn       the mean of the filled F p levels  2.965  1.251    0.714        0.81

Our DFT code, linear response in r²SCAN+U, polymorph S147, in the lowest state of an earlier search, with U in = Co 3.6 eV, Cu 2.13 eV, Mn 0.81 eV, Pt 2.71 eV, cell repeated 2×1×1
Crystal: 80 atoms, lattice volume = 1096.202 Å³
Mn (atom 32 and its equivalents): n₀ = 5.2252, χ₀ = -0.0494 eV⁻¹, χ = -0.0420 eV⁻¹, U = 3.534 eV
Co (atom 33 and its equivalents): n₀ = 7.1722, χ₀ = -0.0406 eV⁻¹, χ = -0.0348 eV⁻¹, U = 4.087 eV
Co (atom 34 and its equivalents): n₀ = 7.1795, χ₀ = -0.0452 eV⁻¹, χ = -0.0375 eV⁻¹, U = 4.498 eV
Cu (atom 35 and its equivalents): n₀ = 9.1642, χ₀ = -0.0712 eV⁻¹, χ = -0.0608 eV⁻¹, U = 2.356 eV
Cu (atom 36 and its equivalents): n₀ = 9.1723, χ₀ = -0.0649 eV⁻¹, χ = -0.0573 eV⁻¹, U = 2.044 eV
Pt (atom 39 and its equivalents): n₀ = 8.4445, χ₀ = -0.1235 eV⁻¹, χ = -0.0919 eV⁻¹, U = 2.780 eV

Our DFT code, linear response in r²SCAN+U, polymorph S147, in the lowest state of an earlier search, with U in = Co 4.29 eV, Cu 2.2 eV, Mn 3.53 eV, Pt 2.78 eV, cell repeated 2×1×1
Crystal: 80 atoms, lattice volume = 1096.202 Å³
Mn (atom 32 and its equivalents): n₀ = 5.1899, χ₀ = -0.0336 eV⁻¹, χ = -0.0310 eV⁻¹, U = 2.472 eV
Co (atom 33 and its equivalents): n₀ = 7.1648, χ₀ = -0.0360 eV⁻¹, χ = -0.0316 eV⁻¹, U = 3.841 eV
Co (atom 34 and its equivalents): n₀ = 7.1721, χ₀ = -0.0413 eV⁻¹, χ = -0.0350 eV⁻¹, U = 4.323 eV
Cu (atom 35 and its equivalents): n₀ = 9.1627, χ₀ = -0.0624 eV⁻¹, χ = -0.0557 eV⁻¹, U = 1.884 eV
Cu (atom 36 and its equivalents): n₀ = 9.1723, χ₀ = -0.0647 eV⁻¹, χ = -0.0571 eV⁻¹, U = 2.057 eV
Pt (atom 39 and its equivalents): n₀ = 8.4421, χ₀ = -0.1211 eV⁻¹, χ = -0.0908 eV⁻¹, U = 2.753 eV

Our DFT code, linear response in r²SCAN+U, polymorph S147, in the lowest state of the search below, with U in = Co 4.08 eV, Cu 1.97 eV, Mn 2.47 eV, Pt 2.75 eV, cell repeated 2×1×1
Crystal: 80 atoms, lattice volume = 1096.202 Å³
Mn (atom 32 and its equivalents): n₀ = 5.2030, χ₀ = -0.0375 eV⁻¹, χ = -0.0341 eV⁻¹, U = 2.646 eV
Co (atom 33 and its equivalents): n₀ = 7.1672, χ₀ = -0.0370 eV⁻¹, χ = -0.0323 eV⁻¹, U = 3.884 eV
Co (atom 34 and its equivalents): n₀ = 7.1743, χ₀ = -0.0431 eV⁻¹, χ = -0.0361 eV⁻¹, U = 4.399 eV
Cu (atom 35 and its equivalents): n₀ = 9.1654, χ₀ = -0.0640 eV⁻¹, χ = -0.0569 eV⁻¹, U = 1.935 eV
Cu (atom 36 and its equivalents): n₀ = 9.1748, χ₀ = -0.0662 eV⁻¹, χ = -0.0581 eV⁻¹, U = 2.096 eV
Pt (atom 39 and its equivalents): n₀ = 8.4423, χ₀ = -0.1216 eV⁻¹, χ = -0.0910 eV⁻¹, U = 2.755 eV

U by element, polymorph S147. The U used comes from the state before the last search, as the mean over that element's sites, and the last column is how far it moves when recalculated in that search's lowest state
element  U used (eV)  from             change (eV)
Co       4.08         linear response  0.06
Cu       1.97         linear response  0.05
Mn       2.47         linear response  0.18
Pt       2.75         linear response  0.0

Occupation-matrix control in r²SCAN+U, polymorph S147, Mn with 5 electrons: 5 of 5 starts converged (the shell has 1 high-spin filling), and the lowest 5 are listed
start                        above lowest (eV an ion)  gap (eV)  moments (μB)
↑ z2 xz yz x2-y2 xy, ↓ none  0.0000                    0.82      Mn +4.19 Co +2.59,+2.59 Cu +0.79,+0.79 Pt +0.02
↑ z2 xz yz xy, ↓ xy          2.2399                    0.06      Mn +2.70 Co +2.58,+2.59 Cu +0.73,+0.75 Pt +0.02
↑ z2 xz yz xy, ↓ yz          2.3289                    0.06      Mn +2.69 Co +2.58,+2.59 Cu +0.73,+0.75 Pt +0.02
↑ xz yz xy, ↓ xz xy          3.3109                    0.14      Mn +0.88 Co +2.58,+2.59 Cu +0.78,+0.78 Pt +0.01
↑ xz yz xy, ↓ yz xy          3.3193                    0.15      Mn +0.88 Co +2.58,+2.59 Cu +0.79,+0.78 Pt +0.01

Occupation-matrix control in r²SCAN+U, polymorph S147, Co with 7 electrons: 12 of 12 starts converged (the shell has 10 high-spin fillings), and the lowest 10 are listed
start                            above lowest (eV an ion)  gap (eV)  moments (μB)
↑ z2 xz yz x2-y2 xy, ↓ x2-y2 xy  0.0000                    0.84      Mn +4.19 Co +2.59,+2.59 Cu +0.79,+0.79 Pt +0.02
↑ z2 xz yz x2-y2 xy, ↓ z2 yz     0.0018                    0.84      Mn +4.19 Co +2.59,+2.59 Cu +0.79,+0.79 Pt +0.02
↑ z2 xz yz x2-y2 xy, ↓ z2 x2-y2  0.0039                    0.82      Mn +4.19 Co +2.59,+2.59 Cu +0.80,+0.79 Pt +0.01
↑ z2 xz yz x2-y2 xy, ↓ xz xy     0.1772                    0.72      Mn +4.19 Co +2.58,+2.59 Cu +0.80,+0.79 Pt +0.02
↑ z2 xz yz x2-y2 xy, ↓ xz yz     0.1790                    0.67      Mn +4.19 Co +2.59,+2.59 Cu +0.80,+0.79 Pt +0.02
↑ z2 xz yz x2-y2 xy, ↓ yz xy     0.2115                    0.91      Mn +4.19 Co +2.58,+2.59 Cu +0.80,+0.79 Pt +0.02
↑ z2 xz yz x2-y2 xy, ↓ yz x2-y2  0.7349                    1.03      Mn +4.18 Co +2.60,+2.64 Cu +0.75,+0.76 Pt +0.00
↑ z2 xz yz x2-y2 xy, ↓ z2 xy     0.7383                    0.89      Mn +4.18 Co +2.63,+2.60 Cu +0.75,+0.78 Pt -0.00
↑ z2 xz yz x2-y2 xy, ↓ xz x2-y2  0.7408                    0.81      Mn +4.19 Co +2.61,+2.63 Cu +0.74,+0.77 Pt -0.00
↑ z2 xz yz x2-y2 xy, ↓ z2 xz     0.7409                    0.81      Mn +4.19 Co +2.61,+2.63 Cu +0.74,+0.77 Pt -0.00

Occupation-matrix control in r²SCAN+U, polymorph S147, Cu with 9 electrons: 5 of 5 starts converged (the shell has 5 high-spin fillings), and the lowest 5 are listed
start                                  above lowest (eV an ion)  gap (eV)  moments (μB)
↑ z2 xz yz x2-y2 xy, ↓ z2 xz yz xy     0.0000                    0.82      Mn +4.19 Co +2.59,+2.59 Cu +0.79,+0.79 Pt +0.02
↑ z2 xz yz x2-y2 xy, ↓ z2 yz x2-y2 xy  0.0000                    0.82      Mn +4.19 Co +2.59,+2.59 Cu +0.79,+0.79 Pt +0.02
↑ z2 xz yz x2-y2 xy, ↓ z2 xz x2-y2 xy  0.0000                    0.82      Mn +4.19 Co +2.59,+2.59 Cu +0.79,+0.79 Pt +0.02
↑ z2 xz yz x2-y2 xy, ↓ xz yz x2-y2 xy  0.0001                    0.82      Mn +4.19 Co +2.59,+2.59 Cu +0.79,+0.79 Pt +0.02
↑ z2 xz yz x2-y2 xy, ↓ z2 xz yz x2-y2  0.3936                    0.00      Mn +4.16 Co +2.59,+2.58 Cu +0.79,+0.02 Pt +0.02

Occupation-matrix control in r²SCAN+U, polymorph S147, Pt with 8 electrons: 12 of 12 starts converged, and the lowest 12 end within 1 meV an ion of each other
above lowest (eV an ion)  gap (eV)  moments (μB)
0.0000                    0.82      Mn +4.19 Co +2.59,+2.59 Cu +0.79,+0.79 Pt +0.02

U-ramping in r²SCAN+U, polymorph S147
share of U  E (eV)        gap (eV)
0           -78423.77687  0.123
0.1         -78423.45921  0.127
0.2         -78423.15612  0.142
0.4         -78422.58479  0.244
0.6         -78422.04764  0.454
0.8         -78421.53516  0.686
1           -78421.04354  0.919

The routes to the ground state at that U, polymorph S147. Each is named for its start, which the run is free to leave. The fillings tried have the nominal charge's count of electrons, or one within an electron of it. Where none of them beat the state that the search began with, an element's lowest filling is that state's
route                          E (eV)        gap (eV)  moments (μB)
lowest of all                  -78421.26298  1.031     Mn +4.18 Co -2.56,-2.57 Cu +0.77,+0.77 Pt -0.01
each element's lowest filling  -78421.13875  0.837     Mn +4.19 Co +2.59,+2.59 Cu +0.79,+0.79 Pt +0.02
Our code's search              -78421.26298  1.031     Mn +4.18 Co -2.56,-2.57 Cu +0.77,+0.77 Pt -0.01
U-ramping                      -78421.04354  0.919     Mn +4.19 Co +2.58,+2.59 Cu +0.80,+0.79 Pt +0.02

Unlike fillings after relaxation of the cell and atoms in r²SCAN+U+D4, polymorph S147. The spin orders are calculated on filling 2
state      atoms  volume (Å³ an atom)  space group  E (eV)        gap (eV)  moments (μB)
filling 1  40     13.942               P1           -78423.2802   1.276     Mn +4.21 Co +2.61,+2.65 Cu +0.80,+0.79 Pt +0.02
filling 2  40     13.936               P1           -78423.2928   1.291     Mn +4.21 Co +2.61,+2.65 Cu +0.80,+0.79 Pt +0.01
filling 3  40     13.88                P1           -78421.61743  1.375     Mn +4.21 Co +0.89,+0.89 Cu +0.79,+0.78 Pt +0.02

The same in HSE06+D4, polymorph S147
state      E (eV)        gap (eV)  moments (μB)
filling 2  -78297.89289  2.786     Mn +4.22 Co +2.60,+2.65 Cu +0.83,+0.83 Pt +0.01
filling 3  -78296.07647  2.908     Mn +4.22 Co +0.88,+0.89 Cu +0.83,+0.82 Pt +0.01

The primitive cell to which the supercells and wavevectors below refer, and its spins, polymorph S147
a =   5.8600  -0.0068  -0.0241  (Å; length 5.860)
b =   0.0999   8.0096  -0.0046  (Å; length 8.010)
c =   1.2946   0.0463  11.8712  (Å; length 11.942)
element  fractional position   moment (μB)
Mn       0.3018 0.5012 0.8757  +4.21
Co       0.8429 0.5015 0.6335  +2.61
Co       0.2981 0.0016 0.3744  +2.65
Cu       0.8297 0.9996 0.6300  +0.80
Cu       0.7701 0.0033 0.1191  +0.79

Collinear spin orders in r²SCAN+U, polymorph S147: the lowest 14 of 33, each against parallel spins in its own supercell (rows of the matrix on the primitive cell)
supercell    spins       above parallel (meV a primitive cell)  gap (eV)
100/010/002  udduuduudd  -120.874                               1.50
100/010/001  udduu       -115.548                               1.47
200/010/001  uuddudduud  -111.566                               1.48
200/010/001  uduudduddu  -111.082                               1.49
100/010/001  uuudd       -103.474                               1.44
100/010/001  uduud       -97.549                                1.47
101/011/002  udduuduudd  -90.396                                1.57
101/011/002  ududdduduu  -89.836                                1.57
101/011/002  uuduuddudd  -86.314                                1.52
100/010/001  ududd       -77.691                                1.42
100/010/001  uuddu       -74.896                                1.42
100/010/001  uduuu       -68.217                                1.43
200/010/001  uddduduuud  -67.769                                1.44
101/011/002  uduuududuu  -65.281                                1.50

The order that is called the lowest from here on, polymorph S147
udduuduudd in 100/010/002

Heisenberg fit, E = −Σ J s·s′ over pairs of unit spins within 7.0 Å, polymorph S147: 33 orders, rms energy 71.949 meV, rms miss of an order that is left out 0.645 meV
pair   distance (Å)  pairs a cell  J (meV)  error (meV)
Co–Co  5.56–5.58     2             -0.008   0.047
Co–Co  5.86–5.86     2             -0.127   0.062
Co–Co  6.12–6.12     1             -0.072   0.086
Co–Co  6.19–6.19     1             -0.096   0.085
Co–Cu  3.89–3.90     2             -12.118  0.045
Co–Cu  3.99–4.02     2             -11.763  0.048
Co–Cu  4.56–4.58     2             0.230    0.046
Co–Mn  4.06–4.06     1             -6.171   0.082
Co–Mn  4.15–4.15     1             -4.412   0.082
Cu–Cu  5.81–5.86     3             0.095    0.047
Cu–Cu  6.15–6.15     1             -0.049   0.103
Cu–Mn  5.68–5.69     4             -0.816   0.027
Cu–Mn  5.76–5.79     2             -0.326   0.054
Cu–Mn  5.85–5.87     2             -0.294   0.054
Mn–Mn  5.86–5.86     1             -0.268   0.118

Our DFT code, HSE06, polymorph S147, the lowest order, run in supercell 100/010/002
Crystal: 80 atoms, lattice volume = 1114.895 Å³
Magnetization: 0.0000 μB (369.0000 up, 369.0000 down)
Absolute magnetization: 25.9607 μB (∫|ρ↑−ρ↓|, with the PAW one-centre terms)
E sigma→0 (E₀):  -156587.749371 eV

Our DFT code, HSE06, polymorph S147, a rival (udduu in 100/010/001), run in supercell 100/010/002
Crystal: 80 atoms, lattice volume = 1114.895 Å³
Magnetization: 2.0000 μB (370.0000 up, 368.0000 down)
Absolute magnetization: 25.9910 μB (∫|ρ↑−ρ↓|, with the PAW one-centre terms)
E sigma→0 (E₀):  -156587.744392 eV

That rival above the lowest order, polymorph S147. It is the closest among the orders that fit one supercell with the lowest, kept their moments before the hybrid and differ from it in the fitted pairs' alignments. The hybrid's difference is rounded to a hundredth of a meV
functional  meV a primitive cell
r²SCAN+U    5.327
HSE06       2.490

Classical Monte Carlo on the fitted couplings, without anisotropy, polymorph S147. The order parameter m is the root of the spins' share in their strongest wavevector, and the other columns are the largest cell's. χ is from the net moment's mean square with nothing subtracted, so in a cell with a net moment it grows with the cell
T (K)  m, 240 spins  m, 960 spins  m, 3600 spins  C (k_B a spin)  χ (μB/T a spin)  net moment / saturation  wavevector
10.6   0.864         0.853         0.850          1.06            0.0214           0.007                    0 0 0.5
14.1   0.814         0.799         0.799          0.99            0.0207           0.008                    0 0 0.5
18.7   0.749         0.725         0.724          1.07            0.0191           0.009                    0 0 0.5
23.1   0.670         0.649         0.643          1.14            0.0182           0.009                    0 0 0.5
30.7   0.499         0.444         0.468          1.21            0.0184           0.011                    0 0 0.5
40.8   0.364         0.234         0.139          1.19            0.0196           0.013                    0.083 0 0.5
50.4   0.325         0.186         0.109          0.76            0.0171           0.014                    0.083 0 0.5
66.9   0.290         0.163         0.092          0.56            0.0148           0.015                    0.083 0 0.5
82.7   0.277         0.153         0.085          0.56            0.0123           0.015                    0 0 0.167

Peaks in that Monte Carlo, polymorph S147
spins  peak of m's variance (K)  maximum of smoothed C (K)  its height (k_B a spin)
240    30.54                     30.7                       1.25
960    31.62                     30.7                       1.34
3600   33.43                     33                         1.30
peak of m's variance for 8 sets of couplings drawn from the fit's errors, each cooled through half as many temperatures, 240 spins (K): 30.54, 30.16, 30.57, 30.67, 29.89, 30.02, 29.84, 30.04
their standard deviation (K): 0.33
m at the lowest temperature (2 K), from the smallest cell to the largest: 0.975, 0.973, 0.973
the largest cell's strongest wavevector at the 39 temperatures below the peak: 0 0 0.5 at 39
its highest m there: 0.973

The lowest order after its own relaxation in r²SCAN+U+D4, polymorph S147. A supercell has its own k-mesh, so this energy doesn't compare with the primitive cell's
state         atoms  volume (Å³ an atom)  space group  E (eV)         gap (eV)  moments (μB)
lowest order  80     13.916               P1           -156846.83458  1.428     Mn +4.20,-4.20 Co -2.58,-2.64,+2.58,+2.64 Cu +0.77,+0.78,-0.77,-0.78 Pt -0.01,+0.01



Our DFT code, the lowest of the runs with spin–orbit coupling, polymorph S147. Fully relativistic potentials give this energy a zero of its own.
  R²SCAN+U gives a shell that isn't half full too little orbital moment, in an f shell by several times, so its orbital and total
  moments here are unreliable
Magnetization: |M| = 0.0000 μB,  M = (+0.0000, -0.0000, +0.0000) μB
E sigma→0 (E₀):  -156759.761654 eV
--- Hubbard shell moments (per corrected site; Tr N in electrons; μ in μ_B) ---
  shell 0 (Mn): Tr N=5.1967  μ_S=(+0.0000, +0.0000, +4.7591)  μ_L=(+0.0000, -0.0000, +0.0005)  μ=(+0.0000, -0.0000, +4.7596)
  shell 1 (Co): Tr N=7.1677  μ_S=(-0.0001, +0.0002, -2.7935)  μ_L=(-0.0073, +0.0044, -0.0975)  μ=(-0.0074, +0.0046, -2.8910)
  shell 2 (Co): Tr N=7.1590  μ_S=(-0.0001, +0.0003, -2.8005)  μ_L=(-0.0038, +0.0038, -0.0940)  μ=(-0.0039, +0.0041, -2.8945)
  shell 3 (Cu): Tr N=9.1814  μ_S=(+0.0004, +0.0003, +0.7469)  μ_L=(+0.0302, +0.0012, +0.0602)  μ=(+0.0306, +0.0015, +0.8071)
  shell 4 (Cu): Tr N=9.1800  μ_S=(+0.0004, +0.0001, +0.7492)  μ_L=(+0.0301, +0.0013, +0.0613)  μ=(+0.0304, +0.0014, +0.8105)
  (the other shells' lines are left out)

Our DFT code, high-frequency dielectric tensor by linear response in HSE06, polymorph S147, and the hybrid's share of exact exchange
  2.233    0.002   -0.027
  0.002    2.307   -0.001
 -0.027   -0.001    2.264
3 / trace = 3 / 6.804 = 0.441
Our DFT code warned that the k-mesh looks too coarse for this response.


The lowest order's own cell after that relaxation, and its moments over 0.3 μB, polymorph S147
a =   5.8000  -0.0140  -0.0415  (Å; length 5.800)
b =   0.0890   7.9489  -0.0099  (Å; length 7.949)
c =   2.4912   0.0735  23.4585  (Å; length 23.591)
element  fractional position   moment (μB)
Mn       0.3012 0.5011 0.4377  +4.26
Co       0.8432 0.5016 0.3168  -2.64
Co       0.2989 0.0019 0.1871  -2.69
Cu       0.8285 0.0001 0.3151  +0.88
Cu       0.7714 0.0029 0.0595  +0.88
Mn       0.3012 0.5011 0.9377  -4.26
Co       0.8432 0.5016 0.8168  +2.64
Co       0.2989 0.0019 0.6871  +2.69
Cu       0.8285 0.0001 0.8151  -0.88
Cu       0.7714 0.0029 0.5595  -0.88

Starting structure, polymorph S366 (state S399), as r²SCAN+rVV10 relaxed it
atoms  volume (Å³ an atom)
40     13.599

Our DFT code, linear response in r²SCAN+U, polymorph S366, in a first state, with U in = Co 4.0 eV, Cu 4.0 eV, Mn 4.0 eV, Pt 4.0 eV, cell repeated 2×1×1
Crystal: 80 atoms, lattice volume = 1087.958 Å³
Mn (atom 32 and its equivalents): n₀ = 5.1781, χ₀ = -0.0337 eV⁻¹, χ = -0.0309 eV⁻¹, U = 2.628 eV
Co (atom 33 and its equivalents): n₀ = 7.1649, χ₀ = -0.0349 eV⁻¹, χ = -0.0308 eV⁻¹, U = 3.739 eV
Co (atom 34 and its equivalents): n₀ = 7.1655, χ₀ = -0.0353 eV⁻¹, χ = -0.0312 eV⁻¹, U = 3.756 eV
Cu (atom 35 and its equivalents): n₀ = 9.1476, χ₀ = -0.0510 eV⁻¹, χ = -0.0475 eV⁻¹, U = 1.467 eV
Cu (atom 36 and its equivalents): n₀ = 9.1464, χ₀ = -0.0505 eV⁻¹, χ = -0.0471 eV⁻¹, U = 1.427 eV
Pt (atom 39 and its equivalents): n₀ = 8.4441, χ₀ = -0.1160 eV⁻¹, χ = -0.0871 eV⁻¹, U = 2.855 eV

Mean energy of the shell's filled levels (eV), polymorph S366, and the U at which r²SCAN+U meets HSE06: U in + (HSE06 − at U in) / (at U in + 1 − at U in)
element  measured from                      HSE06  at U in  at U in + 1  U (eV)
Cu       the mean of the filled F p levels  0.713  -0.463   -1.063       2.04

Our DFT code, linear response in r²SCAN+U, polymorph S366, in the lowest state of the search below, with U in = Co 3.75 eV, Cu 2.04 eV, Mn 2.63 eV, Pt 2.85 eV, cell repeated 2×1×1
Crystal: 80 atoms, lattice volume = 1087.958 Å³
Mn (atom 32 and its equivalents): n₀ = 5.1933, χ₀ = -0.0400 eV⁻¹, χ = -0.0357 eV⁻¹, U = 2.978 eV
Co (atom 33 and its equivalents): n₀ = 7.1676, χ₀ = -0.0364 eV⁻¹, χ = -0.0319 eV⁻¹, U = 3.811 eV
Co (atom 34 and its equivalents): n₀ = 7.1686, χ₀ = -0.0369 eV⁻¹, χ = -0.0323 eV⁻¹, U = 3.843 eV
Cu (atom 35 and its equivalents): n₀ = 9.1709, χ₀ = -0.0610 eV⁻¹, χ = -0.0549 eV⁻¹, U = 1.809 eV
Cu (atom 36 and its equivalents): n₀ = 9.1699, χ₀ = -0.0606 eV⁻¹, χ = -0.0547 eV⁻¹, U = 1.777 eV
Pt (atom 39 and its equivalents): n₀ = 8.4425, χ₀ = -0.1278 eV⁻¹, χ = -0.0938 eV⁻¹, U = 2.826 eV

U by element, polymorph S366. The U used comes from the state before the last search, as the mean over that element's sites, and the last column is how far it moves when recalculated in that search's lowest state
element  U used (eV)  from              change (eV)
Co       3.75         linear response   0.08
Cu       2.04         matched to HSE06  -0.25
Mn       2.63         linear response   0.35
Pt       2.85         linear response   -0.02
Cu's change is to a value by linear response, so it mixes two definitions of U

Occupation-matrix control in r²SCAN+U, polymorph S366, Mn with 5 electrons: 5 of 5 starts converged (the shell has 1 high-spin filling), and the lowest 5 are listed
start                        above lowest (eV an ion)  gap (eV)  moments (μB)
↑ z2 xz yz x2-y2 xy, ↓ none  0.0000                    1.68      Mn +4.20 Co +2.63,+2.63 Cu +0.78,+0.78 Pt +0.02
↑ xz yz x2-y2 xy, ↓ xz       2.3634                    0.45      Mn +2.56 Co +2.63,+2.63 Cu +0.78,+0.78 Pt +0.02
↑ xz yz x2-y2 xy, ↓ yz       2.4196                    0.43      Mn +2.56 Co +2.63,+2.63 Cu +0.78,+0.78 Pt +0.01
↑ xz yz xy, ↓ xz xy          3.4124                    0.96      Mn +0.87 Co +2.63,+2.63 Cu +0.78,+0.78 Pt +0.01
↑ xz yz xy, ↓ xz yz          3.4439                    0.95      Mn +0.87 Co +2.63,+2.63 Cu +0.78,+0.78 Pt +0.01

Occupation-matrix control in r²SCAN+U, polymorph S366, Co with 7 electrons: 12 of 12 starts converged (the shell has 10 high-spin fillings), and the lowest 10 are listed
start                            above lowest (eV an ion)  gap (eV)  moments (μB)
↑ z2 xz yz x2-y2 xy, ↓ x2-y2 xy  0.0000                    1.68      Mn +4.20 Co +2.63,+2.63 Cu +0.78,+0.78 Pt +0.02
↑ z2 xz yz x2-y2 xy, ↓ xz yz     0.1676                    1.71      Mn +4.20 Co +2.63,+2.63 Cu +0.78,+0.78 Pt +0.02
↑ z2 xz yz x2-y2 xy, ↓ xz xy     0.1679                    1.56      Mn +4.20 Co +2.63,+2.63 Cu +0.78,+0.78 Pt +0.02
↑ z2 xz yz x2-y2 xy, ↓ yz xy     0.1838                    1.64      Mn +4.20 Co +2.63,+2.63 Cu +0.78,+0.78 Pt +0.02
↑ z2 xz yz x2-y2 xy, ↓ z2 yz     0.7412                    1.59      Mn +4.19 Co +2.64,+2.65 Cu +0.77,+0.75 Pt +0.02
↑ z2 xz yz x2-y2 xy, ↓ yz x2-y2  0.7412                    1.59      Mn +4.19 Co +2.64,+2.65 Cu +0.77,+0.75 Pt +0.02
↑ z2 xz yz x2-y2 xy, ↓ z2 xy     0.7479                    1.41      Mn +4.20 Co +2.64,+2.64 Cu +0.76,+0.77 Pt +0.02
↑ z2 xz yz x2-y2 xy, ↓ z2 xz     0.7600                    1.49      Mn +4.19 Co +2.64,+2.65 Cu +0.75,+0.77 Pt +0.02
↑ z2 xz yz x2-y2 xy, ↓ xz x2-y2  0.7600                    1.49      Mn +4.19 Co +2.64,+2.65 Cu +0.75,+0.77 Pt +0.02
↑ z2 xz yz xy, ↓ xz yz xy        0.9563                    1.81      Mn +4.19 Co +0.90,+0.89 Cu +0.78,+0.78 Pt +0.02

Occupation-matrix control in r²SCAN+U, polymorph S366, Cu with 9 electrons: 5 of 5 starts converged (the shell has 5 high-spin fillings), and the lowest 5 are listed
start                                  above lowest (eV an ion)  gap (eV)  moments (μB)
↑ z2 xz yz x2-y2 xy, ↓ xz yz x2-y2 xy  0.0000                    1.69      Mn +4.20 Co +2.63,+2.63 Cu +0.78,+0.78 Pt +0.02
↑ z2 xz yz x2-y2 xy, ↓ z2 xz yz xy     0.0000                    1.69      Mn +4.20 Co +2.63,+2.63 Cu +0.78,+0.78 Pt +0.02
↑ z2 xz yz x2-y2 xy, ↓ z2 xz yz x2-y2  0.0000                    1.69      Mn +4.20 Co +2.63,+2.63 Cu +0.78,+0.78 Pt +0.02
↑ z2 xz yz x2-y2 xy, ↓ z2 yz x2-y2 xy  1.1863                    0.33      Mn +4.20 Co +2.63,+2.63 Cu +0.85,+0.85 Pt +0.01
↑ z2 xz yz x2-y2 xy, ↓ z2 xz x2-y2 xy  1.2985                    0.20      Mn +4.20 Co +2.63,+2.63 Cu +0.84,+0.84 Pt +0.01

Occupation-matrix control in r²SCAN+U, polymorph S366, Pt with 8 electrons: 12 of 12 starts converged, and the lowest 12 end within 1 meV an ion of each other
above lowest (eV an ion)  gap (eV)  moments (μB)
0.0000                    1.68      Mn +4.20 Co +2.63,+2.63 Cu +0.78,+0.78 Pt +0.02

U-ramping in r²SCAN+U, polymorph S366
share of U  E (eV)        gap (eV)
0           -78423.85325  0.534
0.1         -78423.56952  0.627
0.2         -78423.29398  0.729
0.4         -78422.76253  0.956
0.6         -78422.25288  1.195
0.8         -78421.76206  1.438
1           -78421.28829  1.68

The routes to the ground state at that U, polymorph S366. Each is named for its start, which the run is free to leave. The fillings tried have the nominal charge's count of electrons, or one within an electron of it. Where none of them beat the state that the search began with, an element's lowest filling is that state's
route                          E (eV)        gap (eV)  moments (μB)
lowest of all                  -78421.36908  1.779     Mn +4.20 Co +2.62,+2.62 Cu -0.76,-0.76 Pt +0.01
each element's lowest filling  -78421.28835  1.681     Mn +4.20 Co +2.63,+2.63 Cu +0.78,+0.78 Pt +0.02
Our code's search              -78421.36908  1.779     Mn +4.20 Co +2.62,+2.62 Cu -0.76,-0.76 Pt +0.01
U-ramping                      -78421.28829  1.68      Mn +4.20 Co +2.63,+2.63 Cu +0.78,+0.78 Pt +0.02

Unlike fillings after relaxation of the cell and atoms in r²SCAN+U+D4, polymorph S366. The spin orders are calculated on filling 1
state      atoms  volume (Å³ an atom)  space group  E (eV)        gap (eV)  moments (μB)
filling 1  40     13.802               P1           -78423.25051  1.856     Mn +4.22 Co +2.65,+2.65 Cu +0.78,+0.78 Pt +0.02
filling 2  40     13.79                P1           -78422.96501  1.866     Mn +4.21 Co +2.63,+2.64 Cu +0.78,+0.78 Pt +0.02
filling 3  40     13.7                 P1           -78421.41167  1.989     Mn +4.20 Co +0.90,+0.89 Cu +0.78,+0.78 Pt +0.02

The same in HSE06+D4, polymorph S366
state      E (eV)        gap (eV)  moments (μB)
filling 1  -78297.75072  3.292     Mn +4.22 Co +2.64,+2.64 Cu +0.81,+0.81 Pt +0.01
filling 2  -78297.71487  3.285     Mn +4.21 Co +2.63,+2.64 Cu +0.81,+0.81 Pt +0.01
filling 3  -78295.73877  3.492     Mn +4.20 Co +0.89,+0.88 Cu +0.81,+0.81 Pt +0.01

The primitive cell to which the supercells and wavevectors below refer, and its spins, polymorph S366
a =   5.7544   0.0025  -0.0021  (Å; length 5.754)
b =  -0.0002  10.0601   0.0370  (Å; length 10.060)
c =   2.8731  -1.8897   9.5290  (Å; length 10.130)
element  fractional position   moment (μB)
Mn       0.6676 0.2227 0.9826  +4.22
Co       0.0530 0.0963 0.2326  +2.65
Co       0.5491 0.5991 0.2400  +2.65
Cu       0.1995 0.7155 0.9903  +0.78
Cu       0.4557 0.9805 0.4787  +0.78

Collinear spin orders in r²SCAN+U, polymorph S366: the lowest 14 of 27, each against parallel spins in its own supercell (rows of the matrix on the primitive cell)
supercell    spins       above parallel (meV a primitive cell)  gap (eV)
100/010/002  uuuudddddu  -119.503                               2.15
100/010/001  udduu       -118.272                               2.10
101/010/002  uuuddduudd  -104.083                               2.07
110/020/001  uddduduuud  -89.571                                2.18
100/010/001  uuudd       -89.147                                1.93
101/010/002  uuuuuddddd  -88.511                                2.15
101/010/002  uuduuududd  -80.496                                2.01
100/010/001  udddu       -77.850                                2.08
100/010/001  uddud       -77.430                                2.08
100/010/001  ududu       -73.541                                2.11
101/010/002  uddddduuuu  -73.288                                2.15
110/020/001  uuuudddddu  -72.731                                2.16
101/010/002  uuuuuddduu  -70.479                                2.10
100/010/001  uduuu       -66.787                                2.05

The order that is called the lowest from here on, polymorph S366
uuuudddddu in 100/010/002


Our DFT code, HSE06, polymorph S366, the lowest order, run in supercell 100/010/002
Crystal: 80 atoms, lattice volume = 1104.193 Å³
Magnetization: 0.0000 μB (369.0000 up, 369.0000 down)
Absolute magnetization: 25.7562 μB (∫|ρ↑−ρ↓|, with the PAW one-centre terms)
E sigma→0 (E₀):  -156587.402580 eV

Our DFT code, HSE06, polymorph S366, a rival (udduu in 100/010/001), run in supercell 100/010/002
Crystal: 80 atoms, lattice volume = 1104.193 Å³
Magnetization: 2.0000 μB (370.0000 up, 368.0000 down)
Absolute magnetization: 25.7700 μB (∫|ρ↑−ρ↓|, with the PAW one-centre terms)
E sigma→0 (E₀):  -156587.401295 eV

That rival above the lowest order, polymorph S366. It is the closest among the orders that fit one supercell with the lowest, kept their moments before the hybrid and differ from it in the fitted pairs' alignments. The hybrid's difference is rounded to a hundredth of a meV
functional  meV a primitive cell
r²SCAN+U    1.231
HSE06       0.640

Classical Monte Carlo on the fitted couplings, without anisotropy, polymorph S366. Those that aren't determined keep the damped fit's own values. The order parameter m is the root of the spins' share in their strongest wavevector, and the other columns are the largest cell's. χ is from the net moment's mean square with nothing subtracted, so in a cell with a net moment it grows with the cell
T (K)  m, 480 spins  m, 1800 spins  m, 4480 spins  C (k_B a spin)  χ (μB/T a spin)  net moment / saturation  wavevector
12.5   0.869         0.867          0.862          0.98            0.0109           0.005                    0 0 0.5
16.6   0.803         0.812          0.820          1.10            0.00976          0.005                    0 0 0.5
20.5   0.770         0.754          0.760          1.15            0.00996          0.006                    0 0 0.5
27.2   0.675         0.690          0.664          1.09            0.00969          0.007                    0 0 0.5
36     0.514         0.501          0.494          1.43            0.0088           0.007                    0 0 0.5
47.8   0.331         0.203          0.147          1.43            0.0112           0.010                    0 0 0.375
59.1   0.249         0.148          0.101          1.11            0.0113           0.011                    0 0 0.375
77     0.213         0.122          0.081          0.59            0.0103           0.012                    0 0.125 0.625
97.1   0.200         0.112          0.074          0.42            0.00864          0.012                    0 0.125 0.125

Peaks in that Monte Carlo, polymorph S366
spins  peak of m's variance (K)  maximum of smoothed C (K)  its height (k_B a spin)
480    30.1                      44.6                       1.43
1800   37.97                     38.7                       1.50
4480   39.27                     38.7                       1.68
peak of m's variance for 8 sets of couplings drawn from the fit's errors, each cooled through half as many temperatures, 480 spins (K): 16.38, 40.93, 39.16, 38.88, 44.01, 25.86, 36.03, 33.15
their standard deviation (K): 9.1
m at the lowest temperature (2 K), from the smallest cell to the largest: 0.980, 0.980, 0.979
the largest cell's strongest wavevector at the 43 temperatures below the peak: 0 0 0.5 at 43
its highest m there: 0.979

The lowest order after its own relaxation in r²SCAN+U+D4, polymorph S366. A supercell has its own k-mesh, so this energy doesn't compare with the primitive cell's
state         atoms  volume (Å³ an atom)  space group  E (eV)         gap (eV)  moments (μB)
lowest order  80     13.779               P1           -156846.74413  2.113     Mn +4.21,-4.21 Co +2.62,+2.63,-2.62,-2.63 Cu +0.77,-0.77,-0.77,+0.77 Pt +0.01,-0.01



Our DFT code, the lowest of the runs with spin–orbit coupling, polymorph S366. Fully relativistic potentials give this energy a zero of its own.
  R²SCAN+U gives a shell that isn't half full too little orbital moment, in an f shell by several times, so its orbital and total
  moments here are unreliable
Magnetization: |M| = 0.0000 μB,  M = (-0.0000, -0.0000, -0.0000) μB
E sigma→0 (E₀):  -156759.675524 eV
--- Hubbard shell moments (per corrected site; Tr N in electrons; μ in μ_B) ---
  shell 0 (Mn): Tr N=5.1914  μ_S=(+3.3470, +0.2040, -3.3732)  μ_L=(+0.0002, -0.0000, -0.0002)  μ=(+3.3473, +0.2040, -3.3735)
  shell 1 (Co): Tr N=7.1707  μ_S=(+1.9683, +0.1200, -1.9835)  μ_L=(+0.0638, +0.0074, -0.0650)  μ=(+2.0321, +0.1274, -2.0486)
  shell 2 (Co): Tr N=7.1686  μ_S=(+1.9704, +0.1201, -1.9858)  μ_L=(+0.0666, +0.0034, -0.0691)  μ=(+2.0370, +0.1236, -2.0549)
  shell 3 (Cu): Tr N=9.1813  μ_S=(+0.5294, +0.0323, -0.5333)  μ_L=(+0.0680, +0.0097, -0.0551)  μ=(+0.5974, +0.0420, -0.5885)
  shell 4 (Cu): Tr N=9.1805  μ_S=(-0.5293, -0.0319, +0.5333)  μ_L=(-0.0187, +0.0235, +0.0085)  μ=(-0.5480, -0.0084, +0.5418)
  (the other shells' lines are left out)

Our DFT code, high-frequency dielectric tensor by linear response in HSE06, polymorph S366, and the hybrid's share of exact exchange
  2.241    0.001    0.001
  0.001    2.307    0.014
  0.001    0.014    2.302
3 / trace = 3 / 6.851 = 0.438
Our DFT code warned that the k-mesh looks too coarse for this response.

On the structure relaxed in r2SCAN+EpsX+D4, polymorph S366 (80 atoms, P1, 13.406 Å³ an atom). The gaps are between the points of a coarse k-mesh, and so are upper limits
method and order                E (eV)         gap (eV)  net moment (μB)  moments (μB)
r2SCAN+EpsX+D4, lowest order    -156776.68827  7.955     0.0              Mn +4.27,-4.27 Co +2.68,+2.69,-2.68,-2.69 Cu +0.87,-0.87,-0.87,+0.87 Pt +0.00,-0.00
r2SCAN+EpsX+D4, parallel spins  -156776.55699  7.934     26.0             Mn +4.27,+4.27 Co +2.69,+2.69,+2.69,+2.69 Cu +0.87,+0.87,+0.87,+0.87 Pt +0.01,+0.01
HSE06+D4, lowest order          -156595.41859  3.539     0.0              Mn +4.19,-4.19 Co +2.61,+2.62,-2.61,-2.62 Cu +0.80,-0.80,-0.80,+0.80 Pt +0.01,-0.01
